# A shear to the peak of the stress for F1-1: K2Ca2Ge3F18

Its self-consistent runs, the preliminary ones and those for corrections included. Energies and band edges depend on the cutoff and k-points, and different programs and functionals share no zero. A gap that is reported also takes in k-points off these meshes
| Program | Functional | Cutoff (eV) | Cell | Å³/atom | k-points | Energy (eV) | Band edges on its mesh (eV) | Pressure (GPa) | Largest force (eV/Å) |
| --- | --- | --- | --- | --- | --- | --- | --- | --- | --- |
| Our DFT code | r2scan+rvv10 | 500 | K4Ca4Ge6F36 | 13.857 | 8 | −68455.16647 | 0.8202 7.9469 | 0.000 | 0.0038 |
| Our DFT code | r2scan+rvv10 | 500 | K4Ca4Ge6F36 | 13.857 | 22 | −68455.16651 | 0.8202 7.9469 | 0.000 | 0.0038 |
| Our DFT code | r2scan+rvv10 | 500 | K4Ca4Ge6F36 | 13.857 | 14 | −68455.15759 | 0.8204 7.9466 | 0.005 | 0.0010 |
| Our DFT code | r2scan+rvv10 | 500 | K4Ca4Ge6F36 | 13.996 | 14 | −68455.14607 | 0.7348 7.8305 | −0.387 | 0.0008 |
| Our DFT code | r2scan+rvv10 | 500 | K4Ca4Ge6F36 | 13.996 | 14 | −68455.14399 | 0.7322 7.8278 | −0.410 | 0.0008 |
| Our DFT code | r2scan+rvv10 | 500 | K4Ca4Ge6F36 | 13.996 | 14 | −68455.14033 | 0.7436 7.8208 | −0.462 | 0.0011 |
| Our DFT code | r2scan+rvv10 | 500 | K4Ca4Ge6F36 | 13.857 | 14 | −68455.14913 | 0.8223 7.9467 | 0.012 | 0.0009 |
| Our DFT code | r2scan+rvv10 | 500 | K4Ca4Ge6F36 | 13.857 | 14 | −68455.15360 | 0.8236 7.9421 | −0.023 | 0.0011 |
| Our DFT code | r2scan+rvv10 | 500 | K4Ca4Ge6F36 | 13.858 | 14 | −68455.15779 | 0.8203 7.9457 | 0.001 | 0.0014 |
| Our DFT code | r2scan+rvv10 | 500 | K4Ca4Ge6F36 | 13.860 | 14 | −68455.02916 | 0.8261 7.9386 | 0.050 | 0.0006 |
| Our DFT code | r2scan+rvv10 | 500 | K4Ca4Ge6F36 | 13.873 | 14 | −68455.02934 | 0.8186 7.9262 | −0.001 | 0.0005 |
| Our DFT code | r2scan+rvv10 | 500 | K4Ca4Ge6F36 | 13.894 | 14 | −68454.63675 | 0.8202 7.8960 | 0.105 | 0.0027 |
| Our DFT code | r2scan+rvv10 | 500 | K4Ca4Ge6F36 | 13.920 | 14 | −68454.63679 | 0.8056 7.8724 | 0.005 | 0.0018 |
| Our DFT code | r2scan+rvv10 | 500 | K4Ca4Ge6F36 | 13.966 | 14 | −68454.05458 | 0.8370 7.8362 | 0.025 | 0.0003 |
| Our DFT code | r2scan+rvv10 | 500 | K4Ca4Ge6F36 | 13.965 | 14 | −68454.05054 | 0.8627 7.8395 | −0.027 | 0.0008 |
| Our DFT code | r2scan+rvv10 | 500 | K4Ca4Ge6F36 | 13.954 | 14 | −68454.04875 | 0.8727 7.8491 | −0.013 | 0.0004 |
| Our DFT code | r2scan+rvv10 | 500 | K4Ca4Ge6F36 | 13.984 | 14 | −68453.57635 | 0.9231 7.8176 | −0.786 | 0.0015 |
| Our DFT code | r2scan+rvv10 | 500 | K4Ca4Ge6F36 | 13.816 | 14 | −68453.75099 | 1.0485 7.9541 | −0.402 | 0.0012 |
| Our DFT code | r2scan+rvv10 | 500 | K4Ca4Ge6F36 | 13.506 | 14 | −68453.75730 | 1.2853 8.2257 | 0.421 | 0.0012 |
| Our DFT code | r2scan+rvv10 | 500 | K4Ca4Ge6F36 | 13.665 | 14 | −68453.78598 | 1.1612 8.0869 | −0.005 | 0.0021 |
| Our DFT code | r2scan+rvv10 | 500 | K4Ca4Ge6F36 | 13.663 | 14 | −68453.78328 | 1.1599 8.0892 | −0.003 | 0.0013 |
| Our DFT code | r2scan+rvv10 | 500 | K4Ca4Ge6F36 | 13.661 | 14 | −68453.78349 | 1.1598 8.0916 | 0.005 | 0.0003 |
| Our DFT code | r2scan+rvv10 | 500 | K4Ca4Ge6F36 | 13.665 | 14 | −68453.78466 | 1.1584 8.0905 | 0.005 | 0.0008 |
| Our DFT code | r2scan+rvv10 | 500 | K4Ca4Ge6F36 | 13.938 | 14 | −68454.35832 | 0.8253 7.8556 | 0.041 | 0.0011 |
| Our DFT code | r2scan+rvv10 | 500 | K4Ca4Ge6F36 | 13.953 | 14 | −68454.36119 | 0.8133 7.8426 | 0.012 | 0.0020 |
| Our DFT code | r2scan+rvv10 | 500 | K4Ca4Ge6F36 | 13.969 | 14 | −68453.75312 | 0.9244 7.8456 | −0.272 | 0.0011 |
| Our DFT code | r2scan+rvv10 | 500 | K4Ca4Ge6F36 | 13.788 | 14 | −68453.81025 | 1.0374 7.9856 | −0.370 | 0.0013 |
| Our DFT code | r2scan+rvv10 | 500 | K4Ca4Ge6F36 | 13.353 | 14 | −68453.75695 | 1.3521 8.3703 | 0.790 | 0.0010 |
| Our DFT code | r2scan+rvv10 | 500 | K4Ca4Ge6F36 | 13.659 | 14 | −68453.89354 | 1.1328 8.0957 | −0.079 | 0.0008 |
| Our DFT code | r2scan+rvv10 | 500 | K4Ca4Ge6F36 | 13.703 | 14 | −68453.95480 | 1.1055 8.0559 | −0.189 | 0.0025 |
| Our DFT code | r2scan+rvv10 | 500 | K4Ca4Ge6F36 | 13.661 | 14 | −68453.98678 | 1.1393 8.0909 | −0.063 | 0.0019 |
| Our DFT code | r2scan+rvv10 | 500 | K4Ca4Ge6F36 | 13.642 | 14 | −68453.98694 | 1.1499 8.1087 | −0.012 | 0.0009 |
| Our DFT code | r2scan+rvv10 | 500 | K4Ca4Ge6F36 | 13.636 | 14 | −68453.98641 | 1.1544 8.1140 | 0.003 | 0.0020 |
| Our DFT code | r2scan+rvv10 | 500 | K4Ca4Ge6F36 | 13.953 | 14 | −68454.20697 | 0.8399 7.8443 | 0.023 | 0.0006 |
| Our DFT code | r2scan+rvv10 | 500 | K4Ca4Ge6F36 | 13.966 | 14 | −68454.20927 | 0.8299 7.8331 | 0.011 | 0.0009 |
| Our DFT code | r2scan+rvv10 | 500 | K4Ca4Ge6F36 | 13.991 | 14 | −68454.21345 | 0.8095 7.8109 | −0.019 | 0.0004 |
| Our DFT code | r2scan+rvv10 | 500 | K4Ca4Ge6F36 | 13.982 | 14 | −68454.21234 | 0.8160 7.8185 | −0.005 | 0.0014 |
| Our DFT code | r2scan+rvv10 | 500 | K4Ca4Ge6F36 | 13.954 | 14 | −68453.89418 | 0.9090 7.8558 | −0.124 | 0.0009 |
| Our DFT code | r2scan+rvv10 | 500 | K4Ca4Ge6F36 | 13.865 | 14 | −68453.88769 | 0.9665 7.9318 | −0.050 | 0.0005 |
| Our DFT code | r2scan+rvv10 | 500 | K4Ca4Ge6F36 | 13.732 | 14 | −68453.90230 | 1.0248 8.0399 | −0.024 | 0.0007 |
| Our DFT code | r2scan+rvv10 | 500 | K4Ca4Ge6F36 | 13.658 | 14 | −68453.91344 | 1.1108 8.1016 | 0.002 | 0.0009 |
| Our DFT code | r2scan+rvv10 | 500 | K4Ca4Ge6F36 | 13.532 | 14 | −68453.96606 | 1.2358 8.2041 | 0.241 | 0.0018 |
| Our DFT code | r2scan+rvv10 | 500 | K4Ca4Ge6F36 | 13.681 | 14 | −68454.00831 | 1.1226 8.0747 | −0.162 | 0.0018 |
| Our DFT code | r2scan+rvv10 | 500 | K4Ca4Ge6F36 | 13.720 | 14 | −68454.05695 | 1.0924 8.0412 | −0.243 | 0.0019 |
| Our DFT code | r2scan+rvv10 | 500 | K4Ca4Ge6F36 | 13.663 | 14 | −68454.07415 | 1.1274 8.0900 | −0.074 | 0.0019 |
| Our DFT code | r2scan+rvv10 | 500 | K4Ca4Ge6F36 | 13.640 | 14 | −68454.07639 | 1.1407 8.1108 | −0.011 | 0.0014 |
| Our DFT code | r2scan+rvv10 | 500 | K4Ca4Ge6F36 | 13.632 | 14 | −68454.07542 | 1.1430 8.1181 | 0.007 | 0.0012 |
